# Phonons of LiAlBr4 in DFT: LiErAlPbBr9

Calculated with VASP (r²SCAN+rVV10) and phonopy.

## The displacements

| Run | Atom | Displacement (Å) | Energy above the undisplaced cell (meV) | Restoring force over displacement (eV/Å²) | Electronic steps |
| --- | --- | --- | --- | --- | --- |
| 1 | Li 1 | 0.0147 0.0135 0.0000 | 0.60 | 0.705 | 10 |
| 2 | Li 1 | −0.0147 0.0135 −0.0000 | 0.75 | 2.117 | 10 |
| 3 | Li 1 | −0.0010 0.0000 0.0200 | 0.56 | 1.370 | 10 |
| 4 | Al 9 | 0.0147 0.0135 0.0000 | 2.86 | 12.643 | 10 |
| 5 | Al 9 | −0.0147 0.0135 −0.0000 | 3.01 | 13.161 | 10 |
| 6 | Al 9 | −0.0010 0.0000 0.0200 | 3.39 | 14.608 | 10 |
| 7 | Br 17 | 0.0147 0.0135 0.0000 | 1.50 | 4.194 | 10 |
| 8 | Br 17 | −0.0147 0.0135 −0.0000 | 0.70 | 1.999 | 10 |
| 9 | Br 17 | −0.0010 0.0000 0.0200 | 2.33 | 9.692 | 10 |
| 10 | Br 19 | 0.0147 0.0135 0.0000 | 2.02 | 7.869 | 10 |
| 11 | Br 19 | −0.0147 0.0135 −0.0000 | 1.14 | 3.988 | 10 |
| 12 | Br 19 | −0.0010 0.0000 0.0200 | 0.85 | 2.252 | 10 |
| 13 | Br 27 | 0.0147 0.0135 0.0000 | 0.73 | 2.400 | 10 |
| 14 | Br 27 | −0.0147 0.0135 −0.0000 | 1.79 | 7.950 | 10 |
| 15 | Br 27 | −0.0010 0.0000 0.0200 | 1.16 | 4.411 | 10 |
| 16 | Br 33 | 0.0147 0.0135 0.0000 | 1.58 | 5.679 | 10 |
| 17 | Br 33 | −0.0147 0.0135 −0.0000 | 1.66 | 5.472 | 10 |
| 18 | Br 33 | −0.0010 0.0000 0.0200 | 1.34 | 4.307 | 10 |
| 19 | Li 1 | −0.0147 −0.0135 −0.0000 | 0.42 | 1.512 | 10 |
| 20 | Li 1 | 0.0147 −0.0135 0.0000 | 0.61 | 0.649 | 12 |
| 21 | Li 1 | 0.0010 0.0000 −0.0200 | 0.82 | 0.993 | 10 |
| 22 | Al 9 | −0.0147 −0.0135 −0.0000 | 2.88 | 12.358 | 10 |
| 23 | Al 9 | 0.0147 −0.0135 0.0000 | 3.06 | 13.499 | 10 |
| 24 | Al 9 | 0.0010 0.0000 −0.0200 | 3.09 | 14.101 | 10 |
| 25 | Br 17 | −0.0147 −0.0135 −0.0000 | 0.93 | 4.225 | 10 |
| 26 | Br 17 | 0.0147 −0.0135 0.0000 | 0.84 | 1.955 | 10 |
| 27 | Br 17 | 0.0010 0.0000 −0.0200 | 2.17 | 9.092 | 10 |
| 28 | Br 19 | −0.0147 −0.0135 −0.0000 | 1.96 | 8.323 | 10 |
| 29 | Br 19 | 0.0147 −0.0135 0.0000 | 1.21 | 4.006 | 10 |
| 30 | Br 19 | 0.0010 0.0000 −0.0200 | 0.78 | 2.202 | 10 |
| 31 | Br 27 | −0.0147 −0.0135 −0.0000 | 0.96 | 2.318 | 10 |
| 32 | Br 27 | 0.0147 −0.0135 0.0000 | 2.05 | 7.538 | 10 |
| 33 | Br 27 | 0.0010 0.0000 −0.0200 | 1.35 | 4.389 | 10 |
| 34 | Br 33 | −0.0147 −0.0135 −0.0000 | 1.44 | 5.745 | 10 |
| 35 | Br 33 | 0.0147 −0.0135 0.0000 | 1.25 | 5.342 | 10 |
| 36 | Br 33 | 0.0010 0.0000 −0.0200 | 1.13 | 4.319 | 10 |

## The run that the report quotes

```
DAV:   4    -0.573377516481E+03    0.70132E-02   -0.25420E-02   416   0.432E-01    0.334E-01
DAV:   5    -0.573377474432E+03    0.42048E-04   -0.66278E-03   420   0.153E-01    0.147E-01
DAV:   6    -0.573377393146E+03    0.81287E-04   -0.84956E-04   416   0.697E-02    0.764E-02
DAV:   7    -0.573377468948E+03   -0.75803E-04   -0.68605E-05   420   0.243E-02    0.242E-02
DAV:   8    -0.573377480884E+03   -0.11936E-04   -0.52121E-06   376   0.669E-03    0.132E-02
DAV:   9    -0.573377507708E+03   -0.26824E-04   -0.15562E-06   232   0.457E-03    0.904E-04
DAV:  10    -0.573377506782E+03    0.92623E-06   -0.54429E-07   216   0.287E-03
   1 F= -.57337751E+03 E0= -.57337751E+03  d E =-.177843E-26
```

```
  FREE ENERGIE OF THE ION-ELECTRON SYSTEM (eV)
  ---------------------------------------------------
  free  energy   TOTEN  =      -573.37750678 eV

  energy  without entropy=     -573.37750678  energy(sigma->0) =     -573.37750678
 POSITION                                       TOTAL-FORCE (eV/Angst)
 -----------------------------------------------------------------------------------
     -4.88066      6.84028      1.69593        -0.004279     -0.015191      0.018469
      2.49377      6.84028      1.70188        -0.011186     -0.003214      0.008673
      4.18941      6.71576     11.77572         0.016558      0.007677     -0.014180
     -3.18502      6.71576     11.76976         0.009431      0.010830     -0.014785
     -2.83940     10.22929      5.03394         0.011519     -0.003995     -0.007031
     -2.83940      3.45127      5.03394         0.010646     -0.004140     -0.007462
      2.14815      3.32675      8.43770        -0.011278      0.002311      0.015229
      2.14815     10.10477      8.43770        -0.011081      0.004831      0.010113
     -6.48479      7.97919     12.13996        -0.005192     -0.010794     -0.299110
      0.89066      7.97919     12.12594         0.000027      0.002606     -0.011490
      1.23629      2.18784      5.39012         0.000624     -0.001800      0.002624
      1.23629      8.96586      5.39012         0.001601     -0.001105     -0.002900
     -1.92753     11.36820      8.08152        -0.002093      0.001457      0.010747
     -1.92753      4.59018      8.08152         0.000141      0.000374      0.010854
      5.79252      5.57685      1.35166        -0.002800     -0.004114      0.000883
     -1.58191      5.57685      1.34570        -0.003282     -0.002347      0.005894
      5.66213      5.60712      6.03873        -0.011656     -0.006257     -0.006117
     -1.71230      5.60712      6.03278        -0.011897     -0.006100     -0.006161
      1.97932      4.35241      5.82768        -0.004222      0.000909     -0.003673
      1.97932     11.13043      5.82768        -0.004369      0.000934     -0.002790
      1.63369      5.81462     12.56350        -0.003550     -0.001796     -0.000471
     -5.74073      5.81462     12.55754         0.000102     -0.022008      0.018341
     -2.67056      9.20363      7.64396         0.004415     -0.001059      0.000301
     -2.67056      2.42561      7.64396         0.004116     -0.001223      0.000589
     -2.32494      7.74142      0.90814         0.002929      0.002668      0.002591
      5.04949      7.74142      0.91410         0.004994      0.001738      0.003585
     -4.38477      7.97545      4.21103        -0.000419      0.008122      0.000962
      2.98965      7.97545      4.21699        -0.000829      0.008819      0.003944
     -4.73040      8.96961     10.94686        -0.056630     -0.044716      0.055695
      2.64403      8.96961     10.95281        -0.003116     -0.009496      0.006803
      3.69353      5.58060      9.26061         0.001645     -0.009663     -0.006962
     -3.68090      5.58060      9.25465         0.000987     -0.009403     -0.005550
      0.33742      5.53730      2.59460         0.004706     -0.011448     -0.003943
      0.33742     12.31532      2.59460         0.006308     -0.008470     -0.003815
     -0.68304      8.92631      4.14122        -0.004856     -0.010644      0.002511
     -0.68304      2.14829      4.14122        -0.004952     -0.010760      0.001204
     -1.02867      8.01874     10.87704        -0.002524      0.010273      0.005891
     -1.02867      1.24072     10.87704         0.065184      0.005632      0.067196
     -0.00820      4.62973      9.33042         0.002595      0.011102     -0.005451
     -0.00820     11.40776      9.33042         0.004448      0.010280     -0.004832
      1.36667      2.21811      0.70305        -0.006678      0.069244      0.157210
      1.36667      8.99614      0.70305         0.011690     -0.006463      0.005999
     -6.35338      7.94892      7.43291         0.011755      0.007839      0.000080
      1.02105      7.94892      7.43887         0.011686      0.006714      0.002580
     -2.05792     11.33793     12.76860        -0.011569      0.007163     -0.000022
     -2.05792      4.55991     12.76860        -0.011297      0.005783     -0.002342
      4.03915      4.58644      2.52479         0.000221      0.008919     -0.004428
     -3.33528      4.58644      2.51883         0.001426      0.009981     -0.005456
 -----------------------------------------------------------------------------------
    total drift:                               -0.000115     -0.000068     -0.000090
```

## Frequencies at the wave vectors that the supercell holds, in THz

(0.500, 0.500, 0.000): 1.09 1.09 1.18 1.18 1.21 1.21 1.33 1.33 1.40 1.40 1.51 1.51 1.53 1.53 1.64 1.64 1.84 1.84 1.94 1.94 2.01 2.01 2.16 2.16 2.40 2.40 2.53 2.53 2.72 2.72 2.92 2.92 3.16 3.16 3.20 3.20 3.47 3.47 3.53 3.53 3.67 3.67 3.73 3.73 4.99 4.99 5.17 5.17 6.22 6.22 6.28 6.28 6.69 6.69 6.79 6.79 7.42 7.42 7.72 7.72 11.35 11.35 11.65 11.65 11.92 11.92 12.50 12.50 12.88 12.88 12.91 12.91

Further known sources of error: the PAW files or their frozen cores; the phonons' missing dipole–dipole term.
